# Carrier masses: ScTl8FeBr12Cl2, polymorph S921

The nominal charges in ScTl8FeBr12Cl2 are Sc +3, Tl +1, Fe +3, Br -1 and Cl -1.

Band edges (VASP, r²SCAN+U without spin–orbit coupling; interpolated by BoltzTraP2)
| State | Share that it stands for at 300 K | k-points | Valence top (eV) | Conduction bottom (eV) | Gap (eV) | Fit's miss at held-out points (meV) |
| --- | --- | --- | --- | --- | --- | --- |
| S921 | 1.00 | 112 | 0.361 | 2.032 | 1.671 | 1.4 |

Spins
U − J is 2.5 eV on Fe d, as fixed by matching HSE06's moment in this compound. The moments were started parallel, which needn't be the lowest order, and the cell ended with 5.0 μB. That state is kept at every temperature. That parts the two spins' edges by 1 meV for holes and over 1.2 eV for electrons. Once heat disorders the moments both spins would count alike, which can double a band's effective density of states and add up to (k/e) ln 2 to the size of its Seebeck coefficient.

Effective masses at 300 K and a net doping of 10¹⁷ per cm³, in mₑ (BoltzTraP2; the conductivity mass is the harmonic mean of three perpendicular axes; k and [u v w], a lattice direction within 8°, refer to the cell that was run, which may be oblique and unlike the conventional one, and directions in round brackets are Cartesian in its frame; ± is the largest change with a tenth of the k-points left out)
| State | Carriers | Edge at k | Valleys there, with spin | Band's width (eV) | Conductivity mass | Lightest | Heaviest | Density-of-states mass |
| --- | --- | --- | --- | --- | --- | --- | --- | --- |
| S921 | holes | (0.5, 0.5, 0) | 2 | 0.17 | 4.70 ± 0.13 | 2.5 along (0.12, 0.99, −0.08) | 10 along (0.79, −0.04, 0.61) | 6.0 |
| S921 | electrons | (0, 0, 0.5) | 1 | 0.07 | 26.8 ± 0.4 | 22 along (−0.08, 0.98, −0.18) | over 30 along (0.20, 0.19, 0.96) | 8.2 |

The undoped crystal, with the gap for atoms at rest as these bands have it
| State | T (K) | Gap (eV) | N_c (per cm³) | N_v (per cm³) | Carriers of each kind (per cm³) |
| --- | --- | --- | --- | --- | --- |
| S921 | 300 | 1.67 | 5.9×10²⁰ | 3.7×10²⁰ | 4.2×10⁶ |
| S921 | 600 | 1.67 | 1.4×10²¹ | 9.4×10²⁰ | 1.1×10¹⁴ |
| S921 | 900 | 1.67 | 2.1×10²¹ | 1.5×10²¹ | 3.7×10¹⁶ |

No mobility from the Boltzmann equation
For holes and electrons: Moments that heat has disordered would scatter the carriers and change their bands, which this calculation leaves out.

The open shells' filling is the one in which this run settled, from one start. If another filling lies lower, the gap could differ, and the masses by far more than their error bars.

Wall time and hardware
VASP, r²SCAN+U, the density and the bands at 112 k-points, with their fit; 24 atoms; 3494 s on 60 CPUs (AMD EPYC)
BoltzTraP2, four fits of the bands with their transport sums; 24 atoms; 18 s on 4 CPUs (AMD EPYC)
BoltzTraP2, one fit with the sums for the Hall factor; 24 atoms; 19 s on 16 CPUs (Intel Xeon)
